# A search for the whole electrode reaction for F1-1: Ca5Mg4H14S2

Its self-consistent runs, the preliminary ones and those for corrections included. Energies and band edges depend on the cutoff and k-points, and different programs and functionals share no zero
| Program | Functional | Cutoff (eV) | Cell | Å³/atom | k-points | Energy (eV) | Pressure (GPa) | Largest force (eV/Å) |
| --- | --- | --- | --- | --- | --- | --- | --- | --- |
| VASP | r2scan+rvv10 (spin) | 500 | Ca4H8 | 11.866 | 12 | −82.35192 |  | 0.0374 |
| VASP | r2scan+rvv10 | 600 | Ca4H8 | 11.652 | 10 | −82.40991 | 0.017 | 0.0058 |
| VASP | r2scan+rvv10 | 600 | Ca4H8 | 11.652 | 36 | −82.40979 | −0.109 | 0.0057 |
| VASP | r2scan+rvv10 (spin) | 500 | Ca1S1 | 23.207 | 10 | −24.48434 |  | 0.0000 |
| VASP | r2scan+rvv10 | 600 | Ca1S1 | 22.828 | 8 | −24.48378 | −0.006 | 0.0000 |
| VASP | r2scan+rvv10 | 600 | Ca1S1 | 22.828 | 22 | −24.49353 | −0.056 | 0.0000 |
| VASP | r2scan+rvv10 (spin) | 500 | Mg2H4 | 9.995 | 15 | −23.35599 |  | 0.0082 |
| VASP | r2scan+rvv10 | 600 | Mg2H4 | 9.930 | 12 | −23.37812 | 0.003 | 0.0008 |
| VASP | r2scan+rvv10 | 600 | Mg2H4 | 9.930 | 45 | −23.37317 | −0.098 | 0.0004 |
| VASP | r2scan+rvv10 (spin) | 500 | Ca4Mg8 | 28.808 | 6 | −80.87789 |  | 0.1075 |
| VASP | r2scan+rvv10 | 600 | Ca4Mg8 | 27.913 | 8 | −80.45679 | 0.011 | 0.0046 |
| VASP | r2scan+rvv10 | 600 | Ca4Mg8 | 27.913 | 24 | −80.55601 | 0.022 | 0.0394 |
| VASP | r2scan+rvv10 | 600 | Ca4Mg8 | 27.924 | 24 | −80.59472 | −0.001 | 0.0096 |
| VASP | r2scan+rvv10 (spin) | 500 | Li1H1 | 8.104 | 20 | −8.42751 |  | 0.0000 |
| VASP | r2scan+rvv10 | 600 | Li1H1 | 8.014 | 16 | −8.43561 | 0.008 | 0.0000 |
| VASP | r2scan+rvv10 | 600 | Li1H1 | 8.014 | 56 | −8.43626 | −0.307 | 0.0000 |
